# Thermal expansion and heat capacity: Co3Mo5F26, polymorph F3

The nominal charges in Co3Mo5F26 are Co +2, Mo +4 and F -1.

Thermal expansion and heat capacity of polymorph F3, from harmonic phonons in the learned potential
Polymorph F3's values are those of ordering F3-1 (P1, 34 atoms) alone. It stands for 97% of the weight at 300 K, which is its own and that of any other orderings that weren't calculated and are assigned to it. It is periodic, so disorder among the sites isn't included.
| At 300 K | Value | Error bar | The bar covers |
| --- | --- | --- | --- |
| Volume expansion, first order (10⁻⁶/K) | 10.8 | ±14.4 | supercell, mesh and strain; the two theories |
| Volume expansion, quasi-harmonic over volume (10⁻⁶/K) | 25.2 | ±14.4 | the two theories; the fit's range |
| Grüneisen parameter, αBV/Cv | 0.22 | ±0.29 | supercell, mesh and strain; the two theories |
| Cp (J/(K mol of atoms)) | 20.55 | ±0.09 | supercell, mesh and strain; the expansion's bar |
| Vibrational entropy (J/(K mol of atoms)) | 23.68 | ±0.03 | supercell, mesh and strain |
| Static bulk modulus (GPa) | 51.1 | ±0.1 | supercell, mesh and strain |
| Bulk modulus, quasi-harmonic over volume (GPa) | 42.9 | ±0.1 | the fit's range |
| Cp (J/(g K)) | 0.607 | ±0.003 | supercell, mesh and strain; the expansion's bar |
| Debye temperature of the hot limit, from the mean square frequency (K) | 646 | not calculated | nothing |

Linear expansion of F3 at 300 K, to first order (10⁻⁶/K)
| Run | Along a | Along b | Along c | Least principal value | Middle | Greatest |
| --- | --- | --- | --- | --- | --- | --- |
| Main | 7.4 | 12.7 | −3.8 | −9.0 | 6.2 | 13.6 |
| Repeated with other settings | 7.4 | 12.6 | −4.4 | −9.7 | 5.8 | 13.8 |

Against temperature
| T (K) | Volume expansion, first order (10⁻⁶/K) | Volume expansion, quasi-harmonic over volume (10⁻⁶/K) | Cp, first order (J/(g K)) | Bulk modulus, quasi-harmonic over volume (GPa) |
| --- | --- | --- | --- | --- |
| 100 | −7.2 | 3.4 | 0.292 | 46.2 |
| 200 | 5.2 | 17.7 | 0.505 | 44.7 |
| 300 | 10.8 | 25.2 | 0.607 | 42.9 |
| 400 | 13.5 | 30.1 | 0.658 | 41.1 |
| 600 | 15.8 | 37.9 | 0.703 | 37.0 |
| 900 | 17.0 | 51.9 | 0.728 | 30.3 |

Sources of the error bar on the first-order volume expansion of F3, added in quadrature
| Source | Arithmetic | Change (10⁻⁶/K) |
| --- | --- | --- |
| supercell, mesh and strain | 9.98 − 10.82 | −0.84 |
| the two theories | 25.23 − 10.82 | 14.41 |

Limits and warnings
No bar covers anharmonicity beyond the quasi-harmonic level or the functional's error.
Even at 100 K the two routes give −7.2 and 3.4 × 10⁻⁶/K for F3, so their difference may be partly numerical.
With the force constants interpolated between the supercell's own wave vectors, F3 has imaginary modes down to 0.48i THz, which are left out of any sum that meets them. At q = (0, 0, −1/2) in the conventional cell's reciprocal axes, interpolation gives 0.48i THz, and a supercell that holds that wave vector gives 0.50i THz. So the structure may distort when cold, and values that hang on the lowest modes are unsure.
The potential has no spins, so magnetic order, its heat capacity and its coupling to the lattice are left out.
In F3 54% of the rms force at 600 K isn't harmonic, so its values at that temperature and above are rough.
For Co in F3 46% of the rms force isn't harmonic at 300 K, so that element's motion is rough from there.
No separate long-range electric term is added to the phonons, so the splitting of longitudinal from transverse optical modes is missing at Γ and rough near it.
Values above room temperature assume that the phase survives.

Wall time and hardware
The relaxation and the phonons at rest, under strain and at each volume, with their tests, in the learned potential, for F3 (34 atoms in the cell): 56 s on one H100 and 20 CPU cores, both shared with up to five other calculations.
